# A swap for F3-1: K2AgPb3AuO6

Its self-consistent runs, the preliminary ones and those for corrections included. Energies and band edges depend on the cutoff and k-points, and different programs and functionals share no zero. A gap that is reported also takes in k-points off these meshes
| Program | Functional | Cutoff (eV) | Cell | Å³/atom | k-points | Energy (eV) | Band edges on its mesh (eV) | Pressure (GPa) | Largest force (eV/Å) |
| --- | --- | --- | --- | --- | --- | --- | --- | --- | --- |
| Our DFT code | r2scan+rvv10 | 500 | K2Ag1Pb3Au1O6 | 18.179 | 26 | −63006.81158 | 8.1267 10.0536 | −0.274 | 0.0515 |
| Our DFT code | r2scan+rvv10 | 500 | K2Ag1Pb3Au1O6 | 18.119 | 26 | −63006.81247 | 8.1771 10.1102 | −0.002 | 0.0065 |
| Our DFT code | r2scan+rvv10 | 500 | K2Ag1Pb3Au1O6 | 18.119 | 106 | −63006.81270 | 8.1740 9.9887 | −0.003 | 0.0065 |
| Our DFT code | r2scan+rvv10 | 500 | K12Au6Ag6Pb18O36 | 18.119 | 6 | −378040.79671 | 8.1483 10.0693 | −0.027 | 0.0095 |
| Our DFT code | r2scan+rvv10 (spin) | 500 | K12Au6Ag6Pb18O36 | 18.119 | 6 | −378040.79671 | 8.1483 10.0693 | −0.027 | 0.0095 |
| Our DFT code | r2scan+rvv10 | 500 | K12Pb18Ag6Au6O36 | 18.119 | 6 | −378040.06901 | 8.1079 10.0761 | 0.155 | 0.0059 |
| Our DFT code | r2scan+rvv10 (spin) | 500 | K12Pb18Ag6Au6O36 | 18.119 | 6 | −378040.06901 | 8.1079 10.0761 | 0.155 | 0.0059 |
| Our DFT code | r2scan+rvv10 (spin) | 500 | K12Pb18Ag6Au6O36 | 18.119 | 6 | −378040.06901 | 8.1079 10.0761 | 0.156 | 0.0059 |
| Our DFT code | r2scan+rvv10 | 500 | Pb18K12Ag6Au6O36 | 18.119 | 6 | −378040.00022 | 8.1013 10.0709 | 0.336 | 0.0073 |
| Our DFT code | r2scan+rvv10 (spin) | 500 | Pb18K12Ag6Au6O36 | 18.119 | 6 | −378040.00022 | 8.1013 10.0709 | 0.336 | 0.0072 |
| Our DFT code | r2scan+rvv10 | 500 | K2Ag1Pb3Au1O6 | 18.119 | 38 | −63006.81265 | 8.1399 10.0779 | −0.003 | 0.0065 |
| Our DFT code | r2scan+rvv10 | 500 | K2Ag1Pb3Au1O6 | 18.119 | 26 | −63006.81247 | 8.1772 10.1102 |  |  |
| Our DFT code | r2scan+rvv10 | 500 | K2Ag1Pb3Au1O6 | 18.119 | 26 | −63006.81254 | 8.1399 10.0779 | −0.002 | 0.0065 |
| Our DFT code | r2scan+rvv10 | 500 | K12Au6Ag6Pb18O36 | 18.119 | 7 | −378040.79741 | 8.1483 10.0693 | −0.027 | 0.0095 |
| Our DFT code | r2scan+rvv10 | 500 | K12Ag6Pb18Au6O36 | 18.119 | 6 | −378040.87510 | 8.1406 10.0798 | −0.003 | 0.0070 |
